# More states and competing phases in DFT: MnAsTe4F

DFT here is VASP in r²SCAN+rVV10.

S8, as DFT relaxed it:
P-1; a 4.069, b 9.671, c 18.890, α 88.1, β 87.7, γ 89.7
Mn 2i 0.303 0.210 0.317
Mn 2i 0.829 0.260 0.171
Te 2i 0.154 0.253 0.031
Te 2i 0.796 0.558 0.186
Te 2i 0.278 0.503 0.349
Te 2i 0.758 0.852 0.425
Te 2i 0.282 0.917 0.317
Te 2i 0.756 0.198 0.452
Te 2i 0.791 0.955 0.164
Te 2i 0.302 0.625 0.078
As 2i 0.754 0.473 0.443
As 2i 0.296 0.908 0.072
F 2i 0.809 0.231 0.283
F 2i 0.325 0.246 0.202
Mn has 6 or 7 Te/F at 2.12–3.31 Å; As has 3 or 4 Te at 2.66–3.17 Å; Te–Te contacts of 2.91–3.16 Å.

The relaxation of S8 on the coarser k-mesh, printed by the script:
step   energy/eV  volume/Å³  force/(eV/Å)  pressure/GPa  cycles
   1  -554.16019    726.376        0.3155         1.042      27
   2  -554.22472    740.978        0.2616         0.472      16
   3   -554.3265    749.349        0.2316        -0.034      14
   4  -554.35268     744.03         0.129         0.176      14
   5  -554.38758    748.531        0.0496        -0.009      13
   6   -554.3896    748.845        0.0512        -0.031      13
   7  -554.39254     748.03        0.0104         0.009      14
   8  -554.14295     748.03        0.4665         0.134      26
   9  -554.14426    733.152        0.4211         0.655      15
  10  -554.15819    733.152        0.3832          0.65      28
  11  -554.15677    747.901        0.4276         0.086      17
  12  -554.24563    739.477        0.0555         0.196      14
  13  -554.25224    742.309        0.0145         0.017      14

VASP's OSZICAR for S8, on the final 8×4×2 k-mesh:
       N       E                     dE             d eps       ncg     rms          rms(c)
DAV:   1     0.451567809123E+04    0.45157E+04   -0.94579E+04 36720   0.427E+03
DAV:   2     0.753482257897E+03   -0.37622E+04   -0.35020E+04 31608   0.174E+03
DAV:   3    -0.401087077509E+03   -0.11546E+04   -0.10837E+04 40548   0.574E+02
DAV:   4    -0.602612918653E+03   -0.20153E+03   -0.19202E+03 43140   0.255E+02
DAV:   5    -0.625085105728E+03   -0.22472E+02   -0.20699E+02 43716   0.918E+01
DAV:   6    -0.628433417181E+03   -0.33483E+01   -0.30247E+01 43560   0.340E+01    0.675E+01
DAV:   7    -0.605818049904E+03    0.22615E+02   -0.22445E+02 39144   0.142E+02    0.842E+01
DAV:   8    -0.542747335424E+03    0.63071E+02   -0.93245E+01 40752   0.190E+02    0.412E+01
DAV:   9    -0.546765684610E+03   -0.40183E+01   -0.13515E+01 40932   0.229E+01    0.345E+01
DAV:  10    -0.551240077929E+03   -0.44744E+01   -0.29470E+00 43044   0.198E+01    0.231E+01
DAV:  11    -0.553465765694E+03   -0.22257E+01   -0.79630E+00 41928   0.330E+01    0.128E+01
DAV:  12    -0.553475233517E+03   -0.94678E-02   -0.22972E+00 41892   0.979E+00    0.121E+01
DAV:  13    -0.553961955003E+03   -0.48672E+00   -0.21099E-01 41460   0.716E+00    0.787E+00
DAV:  14    -0.554226167484E+03   -0.26421E+00   -0.96986E-01 40248   0.127E+01    0.106E+00
DAV:  15    -0.554234571328E+03   -0.84038E-02   -0.18205E-01 39072   0.375E+00    0.137E+00
DAV:  16    -0.554243935162E+03   -0.93638E-02   -0.13000E-02 42432   0.144E+00    0.648E-01
DAV:  17    -0.554245068000E+03   -0.11328E-02   -0.49546E-03 41544   0.765E-01    0.295E-01
DAV:  18    -0.554245504970E+03   -0.43697E-03   -0.16391E-03 40464   0.305E-01    0.205E-01
DAV:  19    -0.554245717048E+03   -0.21208E-03   -0.33995E-04 40140   0.345E-01    0.146E-01
DAV:  20    -0.554245740048E+03   -0.23001E-04   -0.10988E-04 32976   0.104E-01    0.839E-02
DAV:  21    -0.554245901257E+03   -0.16121E-03   -0.57883E-05 26436   0.116E-01    0.291E-02
DAV:  22    -0.554245923125E+03   -0.21867E-04   -0.81427E-05 27636   0.703E-02    0.145E-02
DAV:  23    -0.554245910606E+03    0.12519E-04   -0.99849E-06 16548   0.509E-02    0.134E-02
DAV:  24    -0.554245926445E+03   -0.15840E-04   -0.45054E-06 15120   0.449E-02    0.677E-03
DAV:  25    -0.554245926381E+03    0.64392E-07   -0.34547E-06 14868   0.322E-02
   1 F= -.55424593E+03 E0= -.55424290E+03  d E =-.604380E-02  mag=    19.9206

S9, as DFT relaxed it:
P-1; a 4.065, b 9.662, c 18.915, α 88.0, β 87.7, γ 89.7
Mn 2i 0.803 0.211 0.317
Mn 2i 0.330 0.261 0.171
Te 2i 0.655 0.255 0.031
Te 2i 0.295 0.558 0.187
Te 2i 0.779 0.505 0.349
Te 2i 0.259 0.852 0.425
Te 2i 0.782 0.918 0.318
Te 2i 0.256 0.199 0.451
Te 2i 0.291 0.955 0.164
Te 2i 0.801 0.625 0.078
As 2i 0.256 0.474 0.443
As 2i 0.796 0.908 0.072
F 2i 0.309 0.232 0.283
F 2i 0.825 0.246 0.202
Mn has 6 or 7 Te/F at 2.12–3.31 Å; As has 3 or 4 Te at 2.66–3.18 Å; Te–Te contacts of 2.91–3.16 Å.

The relaxation of S9 on the coarser k-mesh, printed by the script:
step   energy/eV  volume/Å³  force/(eV/Å)  pressure/GPa  cycles
   1  -554.10407    723.695         0.299         1.071      26
   2  -554.18536    738.258        0.2288         0.472      19
   3  -554.30892    739.637        0.1606         0.236      13
   4  -554.32477    745.093        0.0867        -0.025      12
   5  -554.34294    744.996        0.0669         0.029      13
   6  -554.36104     745.62         0.081         0.072      14
   7  -554.37517    748.044         0.097         0.042      14
   8  -554.35945    750.066        0.1935        -0.146      13
   9  -554.38851    748.511        0.0398        -0.028      11
  10  -554.39029    748.266        0.0468         0.008      13
  11  -554.39296    747.611        0.0179         0.026      11
  12  -554.14826    747.611        0.4548         0.156      27
  13  -554.14597    732.736        0.4109          0.66      15
  14  -554.15966    747.611        0.4149         0.193      22
  15  -554.16009    732.735        0.3737         0.652      14
  16  -554.24402    738.718        0.0655         0.242      14
  17  -554.25144    743.198        0.0218        -0.017      14
  18  -554.25135    741.861         0.038         0.025      10

VASP's OSZICAR for S9, on the final 8×4×2 k-mesh:
       N       E                     dE             d eps       ncg     rms          rms(c)
DAV:   1     0.450076288978E+04    0.45008E+04   -0.94577E+04 36804   0.428E+03
DAV:   2     0.745896422764E+03   -0.37549E+04   -0.34928E+04 31656   0.174E+03
DAV:   3    -0.402313169586E+03   -0.11482E+04   -0.10776E+04 40668   0.576E+02
DAV:   4    -0.603142086894E+03   -0.20083E+03   -0.19141E+03 43320   0.254E+02
DAV:   5    -0.625174356315E+03   -0.22032E+02   -0.20327E+02 43452   0.904E+01
DAV:   6    -0.628462467003E+03   -0.32881E+01   -0.29780E+01 43896   0.340E+01    0.674E+01
DAV:   7    -0.605563333650E+03    0.22899E+02   -0.22489E+02 39036   0.142E+02    0.841E+01
DAV:   8    -0.542770121965E+03    0.62793E+02   -0.93230E+01 40680   0.190E+02    0.411E+01
DAV:   9    -0.546790394152E+03   -0.40203E+01   -0.13695E+01 40980   0.231E+01    0.345E+01
DAV:  10    -0.551107404437E+03   -0.43170E+01   -0.28401E+00 42996   0.198E+01    0.236E+01
DAV:  11    -0.553541668104E+03   -0.24343E+01   -0.79486E+00 41940   0.331E+01    0.125E+01
DAV:  12    -0.553423844946E+03    0.11782E+00   -0.24085E+00 42228   0.101E+01    0.125E+01
DAV:  13    -0.553940232189E+03   -0.51639E+00   -0.23085E-01 41376   0.762E+00    0.815E+00
DAV:  14    -0.554226571337E+03   -0.28634E+00   -0.10241E+00 40524   0.136E+01    0.110E+00
DAV:  15    -0.554235180923E+03   -0.86096E-02   -0.18567E-01 39180   0.388E+00    0.138E+00
DAV:  16    -0.554244399605E+03   -0.92187E-02   -0.13834E-02 42432   0.153E+00    0.664E-01
DAV:  17    -0.554245919529E+03   -0.15199E-02   -0.47220E-03 41484   0.751E-01    0.262E-01
DAV:  18    -0.554246055916E+03   -0.13639E-03   -0.15808E-03 40440   0.259E-01    0.213E-01
DAV:  19    -0.554246317860E+03   -0.26194E-03   -0.35221E-04 40116   0.373E-01    0.143E-01
DAV:  20    -0.554246348894E+03   -0.31034E-04   -0.13224E-04 34800   0.888E-02    0.816E-02
DAV:  21    -0.554246483199E+03   -0.13431E-03   -0.60428E-05 29724   0.144E-01    0.290E-02
DAV:  22    -0.554246505647E+03   -0.22447E-04   -0.50333E-05 24324   0.637E-02    0.154E-02
DAV:  23    -0.554246509486E+03   -0.38391E-05   -0.17771E-05 18924   0.408E-02
   1 F= -.55424651E+03 E0= -.55424354E+03  d E =-.594191E-02  mag=    19.9255

S11, as DFT relaxed it:
P1; a 4.156, b 13.603, c 20.361, α 75.0, β 89.7, γ 89.6
Mn 0.336 0.282 0.678
Mn 0.830 0.398 0.760
Mn 0.326 0.965 0.333
Mn 0.821 0.074 0.423
Mn 0.313 0.625 0.997
Mn 0.813 0.744 0.081
Te 0.423 0.121 0.612
Te 0.818 0.221 0.872
Te 0.357 0.789 0.458
Te 0.324 0.447 0.558
Te 0.829 0.555 0.613
Te 0.293 0.328 0.362
Te 0.863 0.214 0.506
Te 0.374 0.119 0.804
Te 0.381 0.802 0.265
Te 0.286 0.862 0.662
Te 0.797 0.540 0.403
Te 0.302 0.136 0.218
Te 0.815 0.237 0.281
Te 0.299 0.982 0.029
Te 0.838 0.889 0.160
Te 0.802 0.886 0.529
Te 0.318 0.472 0.921
Te 0.809 0.560 0.196
Te 0.806 0.373 0.051
Te 0.294 0.802 0.879
Te 0.827 0.903 0.945
Te 0.317 0.649 0.696
Te 0.811 0.564 0.824
Te 0.304 0.457 0.133
As 0.830 0.050 0.725
As 0.795 0.863 0.754
As 0.813 0.738 0.374
As 0.271 0.527 0.313
As 0.792 0.175 0.083
As 0.285 0.181 0.002
F 0.838 0.300 0.693
F 0.331 0.390 0.741
F 0.827 0.977 0.352
F 0.323 0.062 0.402
F 0.812 0.638 0.015
F 0.314 0.724 0.064
Mn has 6 Te/F at 2.11–3.20 Å; As has 1 or 4 Te at 2.61–3.33 Å; Te–Te contacts of 2.81–3.19 Å.

The relaxation of S11 on the coarser k-mesh, printed by the script:
step   energy/eV  volume/Å³  force/(eV/Å)  pressure/GPa  cycles
   1  -830.84297   1088.511        0.3435         0.987      25
   2  -830.91043   1106.547        0.3225         0.482      14
   3  -831.07738   1123.167        0.1623        -0.104      13
   4  -831.13394    1122.43        0.0787         0.048      14
   5  -831.15187   1124.921        0.0868         0.009      15
   6  -831.17352   1127.989        0.1245          0.01      14
   7  -831.19129   1127.975        0.0648        -0.019      14
   8  -831.19667   1127.708        0.0264         0.033      15
   9  -831.14232   1127.708        0.3517         0.113      29
  10  -831.15538   1108.541        0.3454         0.549      15
  11  -831.27441   1112.173        0.1039         0.254      13
  12  -831.27809   1112.644        0.1859         0.029      13
  13  -831.29128    1114.17        0.0981        -0.091      14
  14  -831.29883   1112.878         0.048         0.019      11
  15   -831.3013   1112.879         0.066        -0.015      28
  16  -831.27086   1130.876        0.1019        -0.387      13
  17  -831.30912    1108.91        0.0451         0.133      15
  18  -831.31178   1111.595        0.0271         0.024      15

VASP's OSZICAR for S11, on the final 8×3×2 k-mesh:
       N       E                     dE             d eps       ncg     rms          rms(c)
DAV:   1     0.791016346685E+04    0.79102E+04   -0.12700E+05 40836   0.430E+03
DAV:   2     0.162030180034E+04   -0.62899E+04   -0.58413E+04 31506   0.172E+03
DAV:   3    -0.392831510977E+03   -0.20131E+04   -0.18932E+04 41580   0.614E+02
DAV:   4    -0.843100202277E+03   -0.45027E+03   -0.41920E+03 47094   0.343E+02
DAV:   5    -0.923042590586E+03   -0.79942E+02   -0.73388E+02 47712   0.157E+02
DAV:   6    -0.938023919816E+03   -0.14981E+02   -0.13599E+02 48408   0.548E+01    0.755E+01
DAV:   7    -0.877701754875E+03    0.60322E+02   -0.23630E+02 43188   0.136E+02    0.945E+01
DAV:   8    -0.816672397474E+03    0.61029E+02   -0.12706E+02 41628   0.181E+02    0.470E+01
DAV:   9    -0.820967559331E+03   -0.42952E+01   -0.19458E+01 45612   0.245E+01    0.403E+01
DAV:  10    -0.828351818606E+03   -0.73843E+01   -0.58571E+00 46440   0.210E+01    0.242E+01
DAV:  11    -0.830187708367E+03   -0.18359E+01   -0.10430E+01 45084   0.278E+01    0.162E+01
DAV:  12    -0.830624728123E+03   -0.43702E+00   -0.30163E+00 45048   0.112E+01    0.126E+01
DAV:  13    -0.831256418367E+03   -0.63169E+00   -0.47132E-01 44616   0.812E+00    0.550E+00
DAV:  14    -0.831242203928E+03    0.14214E-01   -0.14844E+00 43758   0.844E+00    0.258E+00
DAV:  15    -0.831294079566E+03   -0.51876E-01   -0.40147E-01 43404   0.479E+00    0.139E+00
DAV:  16    -0.831297678484E+03   -0.35989E-02   -0.37199E-02 46518   0.128E+00    0.119E+00
DAV:  17    -0.831300388068E+03   -0.27096E-02   -0.15598E-02 44196   0.121E+00    0.540E-01
DAV:  18    -0.831299826111E+03    0.56196E-03   -0.10693E-02 43164   0.667E-01    0.274E-01
DAV:  19    -0.831299627785E+03    0.19833E-03   -0.19621E-03 45384   0.501E-01    0.178E-01
DAV:  20    -0.831299325799E+03    0.30199E-03   -0.84020E-04 42096   0.358E-01    0.150E-01
DAV:  21    -0.831299397152E+03   -0.71354E-04   -0.22046E-04 30828   0.192E-01    0.751E-02
DAV:  22    -0.831299473337E+03   -0.76185E-04   -0.28745E-04 33648   0.137E-01    0.295E-02
DAV:  23    -0.831299411565E+03    0.61772E-04   -0.13688E-04 30936   0.602E-02    0.321E-02
DAV:  24    -0.831299385426E+03    0.26139E-04   -0.32109E-05 21900   0.588E-02    0.253E-02
DAV:  25    -0.831299370607E+03    0.14820E-04   -0.90512E-06 18504   0.437E-02    0.166E-02
DAV:  26    -0.831299386147E+03   -0.15540E-04   -0.69729E-06 17064   0.335E-02    0.745E-03
DAV:  27    -0.831299380860E+03    0.52870E-05   -0.76989E-06 17376   0.285E-02
   1 F= -.83129938E+03 E0= -.83129303E+03  d E =-.126982E-01  mag=    29.8793

S13, as DFT relaxed it:
P1; a 4.188, b 7.935, c 11.895, α 94.0, β 93.1, γ 104.6
Mn 0.610 0.087 0.071
Mn 0.263 0.420 0.050
Te 0.484 0.054 0.317
Te 0.954 0.748 0.579
Te 0.211 0.344 0.817
Te 0.945 0.753 0.815
Te 0.536 0.058 0.828
Te 0.668 0.753 0.094
Te 0.219 0.500 0.320
Te 0.686 0.201 0.535
As 0.741 0.773 0.319
As 0.247 0.472 0.541
F 0.751 0.358 0.075
F 0.152 0.157 0.081
Mn has 6 Te/F at 2.07–3.25 Å; As has 3 or 4 Te at 2.66–3.16 Å; Te–Te contacts of 2.76–3.16 Å.

The relaxation of S13 on the coarser k-mesh, printed by the script:
step   energy/eV  volume/Å³  force/(eV/Å)  pressure/GPa  cycles
   1  -276.96917    376.908        0.3215         0.945      23
   2  -276.98687    384.494        0.2908         0.466      15
   3  -277.02089    385.027        0.0997         0.013      12
   4  -277.02142    384.111        0.1189        -0.021      11
   5  -277.03041    383.973        0.0477        -0.031      10
   6  -277.03368    382.828        0.0703         0.079      14
   7  -277.03801    382.654        0.0472         0.019      13
   8  -277.04048    382.102         0.041          0.02      13
   9   -277.0415    381.919         0.062         0.018      10
  10  -277.04243    382.032        0.0725          0.09      13
  11  -277.04356    382.068        0.0274         0.035      14
  12  -277.04439    381.752        0.0255         0.021      10
  13  -277.04354    380.129        0.0956        -0.007      12
  14  -277.04494    380.831         0.027         0.045      13
  15  -277.04482    379.932         0.034         0.017      13
  16  -277.04546    380.544        0.0109         0.039      13

VASP's OSZICAR for S13, on the final 6×3×2 k-mesh:
       N       E                     dE             d eps       ncg     rms          rms(c)
DAV:   1     0.189169125758E+04    0.18917E+04   -0.51545E+04 10472   0.410E+03
DAV:   2     0.186231851817E+03   -0.17055E+04   -0.15928E+04 10528   0.161E+03
DAV:   3    -0.254137399811E+03   -0.44037E+03   -0.41857E+03 12232   0.526E+02
DAV:   4    -0.309933274045E+03   -0.55796E+02   -0.53576E+02 11928   0.156E+02
DAV:   5    -0.313708164860E+03   -0.37749E+01   -0.35316E+01 12112   0.518E+01
DAV:   6    -0.314085308554E+03   -0.37714E+00   -0.35269E+00 12344   0.129E+01    0.459E+01
DAV:   7    -0.301666079768E+03    0.12419E+02   -0.11981E+02 11232   0.138E+02    0.592E+01
DAV:   8    -0.271495035109E+03    0.30171E+02   -0.48099E+01 11896   0.177E+02    0.284E+01
DAV:   9    -0.273356549422E+03   -0.18615E+01   -0.55596E+00 11520   0.190E+01    0.232E+01
DAV:  10    -0.276042945006E+03   -0.26864E+01   -0.17292E+00 12240   0.196E+01    0.132E+01
DAV:  11    -0.276670310771E+03   -0.62737E+00   -0.27675E+00 11832   0.274E+01    0.862E+00
DAV:  12    -0.276886867591E+03   -0.21656E+00   -0.52340E-01 11160   0.617E+00    0.544E+00
DAV:  13    -0.277012930213E+03   -0.12606E+00   -0.92074E-02 11928   0.593E+00    0.240E+00
DAV:  14    -0.277032247957E+03   -0.19318E-01   -0.11879E-01 11768   0.417E+00    0.461E-01
DAV:  15    -0.277031676672E+03    0.57128E-03   -0.17070E-02 11520   0.192E+00    0.689E-01
DAV:  16    -0.277034462626E+03   -0.27860E-02   -0.17846E-03 12104   0.857E-01    0.189E-01
DAV:  17    -0.277033965336E+03    0.49729E-03   -0.23374E-03 11120   0.571E-01    0.216E-01
DAV:  18    -0.277034410913E+03   -0.44558E-03   -0.38914E-04 11224   0.206E-01    0.838E-02
DAV:  19    -0.277034414689E+03   -0.37766E-05   -0.50847E-05  9768   0.812E-02    0.736E-02
DAV:  20    -0.277034430676E+03   -0.15986E-04   -0.11145E-04 11136   0.977E-02    0.393E-02
DAV:  21    -0.277034468109E+03   -0.37433E-04   -0.72237E-06  5184   0.465E-02    0.117E-02
DAV:  22    -0.277034471543E+03   -0.34340E-05   -0.11328E-05  6128   0.375E-02
   1 F= -.27703447E+03 E0= -.27703447E+03  d E =-.694891E-12  mag=     9.9996

S14, as DFT relaxed it:
P1; a 4.226, b 7.916, c 12.046, α 80.0, β 86.7, γ 74.7
Mn 0.518 0.926 0.905
Mn 0.175 0.593 0.895
Te 0.793 0.394 0.658
Te 0.152 0.658 0.445
Te 0.211 0.560 0.136
Te 0.806 0.254 0.140
Te 0.509 0.847 0.139
Te 0.574 0.267 0.874
Te 0.502 0.964 0.627
Te 0.885 0.217 0.373
As 0.272 0.674 0.652
As 0.616 0.944 0.412
F 0.667 0.664 0.881
F 0.071 0.868 0.877
Mn has 5 Te/F at 2.07–2.87 Å; As has 3 Te at 2.60–2.74 Å; Te–Te contacts of 2.80–2.99 Å.

The relaxation of S14 on the coarser k-mesh, printed by the script:
step   energy/eV  volume/Å³  force/(eV/Å)  pressure/GPa  cycles
   1  -277.05772    376.752        0.3335          0.92      24
   2   -277.0523    384.326        0.4294         0.567      16
   3  -277.08904    388.218        0.1339        -0.362      13
   4  -277.10485    380.814        0.0962         0.009      14
   5  -277.11084    381.835        0.0831         0.041      11
   6  -277.11343    382.645        0.0439         0.008      12
   7  -277.11499    381.855        0.0159         0.017      14
   8  -277.08748    381.855        0.1137         0.057      23
   9  -277.07746    389.523        0.0793        -0.182      13
  10  -277.08997    382.461        0.0582         0.012      11
  11  -277.09214    382.603        0.0196         0.096      10
  12  -277.09243    382.684        0.0174         0.087      12

VASP's OSZICAR for S14, on the final 6×3×2 k-mesh:
       N       E                     dE             d eps       ncg     rms          rms(c)
DAV:   1     0.189264163891E+04    0.18926E+04   -0.51525E+04 10520   0.407E+03
DAV:   2     0.193492562844E+03   -0.16991E+04   -0.15799E+04 10432   0.163E+03
DAV:   3    -0.252110007968E+03   -0.44560E+03   -0.42328E+03 12264   0.526E+02
DAV:   4    -0.309610732155E+03   -0.57501E+02   -0.55160E+02 11896   0.158E+02
DAV:   5    -0.313507991395E+03   -0.38973E+01   -0.36382E+01 12144   0.530E+01
DAV:   6    -0.313893557349E+03   -0.38557E+00   -0.35931E+00 12328   0.134E+01    0.459E+01
DAV:   7    -0.301445490503E+03    0.12448E+02   -0.12432E+02 11240   0.138E+02    0.594E+01
DAV:   8    -0.271481144400E+03    0.29964E+02   -0.49400E+01 11880   0.178E+02    0.294E+01
DAV:   9    -0.273391320298E+03   -0.19102E+01   -0.54017E+00 11368   0.193E+01    0.234E+01
DAV:  10    -0.276164352122E+03   -0.27730E+01   -0.18326E+00 12336   0.207E+01    0.129E+01
DAV:  11    -0.276771164165E+03   -0.60681E+00   -0.26773E+00 11840   0.267E+01    0.827E+00
DAV:  12    -0.276968556259E+03   -0.19739E+00   -0.50666E-01 10864   0.807E+00    0.492E+00
DAV:  13    -0.277075424152E+03   -0.10687E+00   -0.12926E-01 12000   0.639E+00    0.186E+00
DAV:  14    -0.277089834401E+03   -0.14410E-01   -0.50592E-02 11872   0.250E+00    0.542E-01
DAV:  15    -0.277091513323E+03   -0.16789E-02   -0.53646E-03 11576   0.853E-01    0.399E-01
DAV:  16    -0.277092337014E+03   -0.82369E-03   -0.15553E-03 12216   0.599E-01    0.154E-01
DAV:  17    -0.277092093987E+03    0.24303E-03   -0.10032E-03 11896   0.347E-01    0.159E-01
DAV:  18    -0.277092370520E+03   -0.27653E-03   -0.14828E-04 11096   0.196E-01    0.639E-02
DAV:  19    -0.277092387369E+03   -0.16849E-04   -0.10673E-04 10664   0.112E-01    0.411E-02
DAV:  20    -0.277092384109E+03    0.32595E-05   -0.94492E-06  5192   0.645E-02
   1 F= -.27709238E+03 E0= -.27709238E+03  d E =-.293027E-32  mag=     9.9989

S18, as DFT relaxed it:
P1; a 4.238, b 7.851, c 12.033, α 81.2, β 85.7, γ 74.4
Mn 0.592 0.070 0.093
Mn 0.933 0.411 0.077
Te 0.316 0.614 0.331
Te 0.943 0.352 0.541
Te 0.941 0.418 0.846
Te 0.224 0.804 0.846
Te 0.651 0.123 0.851
Te 0.521 0.734 0.113
Te 0.616 0.040 0.356
Te 0.218 0.788 0.615
As 0.842 0.334 0.333
As 0.477 0.065 0.570
F 0.438 0.339 0.102
F 0.036 0.134 0.111
Mn has 5 or 6 Te/F at 2.05–3.15 Å; As has 3 Te at 2.61–2.73 Å; Te–Te contacts of 2.80–2.98 Å.

The relaxation of S18 on the coarser k-mesh, printed by the script:
step   energy/eV  volume/Å³  force/(eV/Å)  pressure/GPa  cycles
   1  -277.03014    375.332        0.2845         0.928      24
   2   -277.0421    382.887        0.2645         0.404      15
   3  -277.08133    381.438        0.0845         0.068      12
   4  -277.08384    380.724        0.0416         0.042      11
   5  -277.08569    380.763        0.0176         0.036      13

VASP's OSZICAR for S18, on the final 6×3×2 k-mesh:
       N       E                     dE             d eps       ncg     rms          rms(c)
DAV:   1     0.189993811651E+04    0.18999E+04   -0.51557E+04 10416   0.411E+03
DAV:   2     0.190491363603E+03   -0.17094E+04   -0.15947E+04 10400   0.161E+03
DAV:   3    -0.253318851158E+03   -0.44381E+03   -0.42124E+03 12272   0.522E+02
DAV:   4    -0.309796692004E+03   -0.56478E+02   -0.54156E+02 11976   0.157E+02
DAV:   5    -0.313591514314E+03   -0.37948E+01   -0.35544E+01 12136   0.519E+01
DAV:   6    -0.313964097583E+03   -0.37258E+00   -0.34867E+00 12336   0.131E+01    0.459E+01
DAV:   7    -0.301478762269E+03    0.12485E+02   -0.12569E+02 11200   0.138E+02    0.594E+01
DAV:   8    -0.271458778070E+03    0.30020E+02   -0.48668E+01 11848   0.178E+02    0.291E+01
DAV:   9    -0.273380665848E+03   -0.19219E+01   -0.54162E+00 11328   0.193E+01    0.234E+01
DAV:  10    -0.276144375375E+03   -0.27637E+01   -0.18087E+00 12336   0.207E+01    0.128E+01
DAV:  11    -0.276724131111E+03   -0.57976E+00   -0.26811E+00 11976   0.272E+01    0.846E+00
DAV:  12    -0.276937220305E+03   -0.21309E+00   -0.54629E-01 11120   0.808E+00    0.497E+00
DAV:  13    -0.277046289034E+03   -0.10907E+00   -0.10516E-01 11952   0.593E+00    0.212E+00
DAV:  14    -0.277064692571E+03   -0.18404E-01   -0.71904E-02 11352   0.300E+00    0.488E-01
DAV:  15    -0.277065223940E+03   -0.53137E-03   -0.86508E-03 11320   0.122E+00    0.507E-01
DAV:  16    -0.277066852704E+03   -0.16288E-02   -0.12553E-03 12144   0.625E-01    0.162E-01
DAV:  17    -0.277066466513E+03    0.38619E-03   -0.16882E-03 11384   0.481E-01    0.197E-01
DAV:  18    -0.277066859381E+03   -0.39287E-03   -0.31227E-04 11744   0.238E-01    0.698E-02
DAV:  19    -0.277066867297E+03   -0.79165E-05   -0.57290E-05  9504   0.931E-02    0.561E-02
DAV:  20    -0.277066865788E+03    0.15091E-05   -0.61457E-05 10688   0.983E-02    0.406E-02
DAV:  21    -0.277066898772E+03   -0.32984E-04   -0.26205E-06  4272   0.512E-02    0.152E-02
DAV:  22    -0.277066912077E+03   -0.13305E-04   -0.50018E-06  5272   0.442E-02    0.345E-03
DAV:  23    -0.277066911500E+03    0.57721E-06   -0.73990E-06  5000   0.316E-02
   1 F= -.27706691E+03 E0= -.27706691E+03  d E =-.134276E-15  mag=     9.9998

S19, as DFT relaxed it:
P1; a 4.225, b 7.923, c 12.050, α 79.9, β 86.8, γ 74.8
Mn 0.573 0.926 0.909
Mn 0.227 0.593 0.900
Te 0.841 0.394 0.663
Te 0.199 0.659 0.449
Te 0.262 0.559 0.140
Te 0.856 0.254 0.144
Te 0.563 0.846 0.143
Te 0.623 0.267 0.878
Te 0.550 0.963 0.631
Te 0.934 0.217 0.377
As 0.321 0.674 0.657
As 0.665 0.944 0.416
F 0.719 0.663 0.885
F 0.124 0.868 0.881
Mn has 5 Te/F at 2.07–2.87 Å; As has 3 Te at 2.60–2.74 Å; Te–Te contacts of 2.80–2.99 Å.

The relaxation of S19 on the coarser k-mesh, printed by the script:
step   energy/eV  volume/Å³  force/(eV/Å)  pressure/GPa  cycles
   1  -277.01176    372.146        0.3352         0.968      24
   2  -277.02644    379.622        0.3143         0.491      15
   3  -277.07472    379.639        0.1282         0.026      12
   4  -277.08433    379.839        0.1059        -0.039      11
   5  -277.09328    379.099        0.0935         0.073      11
   6  -277.10198    379.216        0.1573         0.294      13
   7  -277.10856    380.634        0.0785         0.078      13
   8  -277.11072     382.13        0.0816         0.038      14
   9  -277.11445    381.859        0.0337         0.007      13
  10  -277.11498     381.64        0.0253         0.048      14
  11  -277.11527    381.665        0.0125         0.033      14
  12  -277.08851    381.665        0.1074         0.066      23
  13  -277.08168    389.331        0.0643        -0.285      16
  14  -277.09143    382.455        0.0526         0.108      14
  15  -277.09017    386.223        0.0463        -0.083      13
  16  -277.09303    383.965        0.0117        -0.033      11
  17  -277.11192    383.965        0.0886        -0.043      26
  18   -277.1031    376.323        0.0953         0.326      11
  19  -277.11507    381.952        0.0196         0.078      13
  20  -277.11502    382.965        0.0077        -0.055      12
  21  -277.08821    382.965        0.1244        -0.036      23
  22  -277.07672    390.655        0.0804        -0.283      13
  23  -277.09162    381.898        0.0396          0.16      14
  24  -277.09143    385.115        0.0342          0.01      12
  25  -277.09293    384.324        0.0119        -0.061      10
  26  -277.09306    383.246        0.0089         0.051      12

VASP's OSZICAR for S19, on the final 6×3×2 k-mesh:
       N       E                     dE             d eps       ncg     rms          rms(c)
DAV:   1     0.132312556483E+04    0.13231E+04   -0.57745E+04 11550   0.364E+03
DAV:   2    -0.425437273779E+02   -0.13657E+04   -0.12662E+04 10845   0.125E+03
DAV:   3    -0.292282002764E+03   -0.24974E+03   -0.23873E+03 12435   0.304E+02
DAV:   4    -0.312901292531E+03   -0.20619E+02   -0.20141E+02 11865   0.804E+01
DAV:   5    -0.313840220444E+03   -0.93893E+00   -0.93350E+00 11055   0.180E+01
DAV:   6    -0.313942260395E+03   -0.10204E+00   -0.10198E+00 12015   0.703E+00    0.459E+01
DAV:   7    -0.302504001615E+03    0.11438E+02   -0.12149E+02 12015   0.122E+02    0.599E+01
DAV:   8    -0.271653192682E+03    0.30851E+02   -0.39005E+01 12390   0.157E+02    0.289E+01
DAV:   9    -0.273382628746E+03   -0.17294E+01   -0.38688E+00 11865   0.159E+01    0.234E+01
DAV:  10    -0.276615383058E+03   -0.32328E+01   -0.26879E+00 13575   0.231E+01    0.100E+01
DAV:  11    -0.276699552895E+03   -0.84170E-01   -0.19768E+00 13080   0.199E+01    0.894E+00
DAV:  12    -0.277025956143E+03   -0.32640E+00   -0.43493E-01 11955   0.103E+01    0.371E+00
DAV:  13    -0.277085593080E+03   -0.59637E-01   -0.12636E-01 13140   0.448E+00    0.895E-01
DAV:  14    -0.277090736552E+03   -0.51435E-02   -0.16318E-02 13110   0.191E+00    0.497E-01
DAV:  15    -0.277092910382E+03   -0.21738E-02   -0.34239E-03 12945   0.687E-01    0.223E-01
DAV:  16    -0.277093002758E+03   -0.92376E-04   -0.19675E-03 12375   0.364E-01    0.105E-01
DAV:  17    -0.277093041653E+03   -0.38894E-04   -0.36655E-04 12735   0.425E-01    0.588E-02
DAV:  18    -0.277093074634E+03   -0.32981E-04   -0.59281E-05 10830   0.659E-02    0.451E-02
DAV:  19    -0.277093030506E+03    0.44127E-04   -0.67807E-05 12360   0.147E-01    0.296E-02
DAV:  20    -0.277093045087E+03   -0.14581E-04   -0.27542E-06  5475   0.187E-02    0.171E-02
DAV:  21    -0.277093052672E+03   -0.75849E-05   -0.25596E-06  5400   0.219E-02    0.437E-03
DAV:  22    -0.277093055214E+03   -0.25422E-05   -0.17908E-06  5640   0.224E-02
   1 F= -.27709306E+03 E0= -.27709306E+03  d E =-.110820E-21  mag=     9.9994

MnTe2, as DFT relaxed it:
Pa-3; a 6.943, b 6.943, c 6.943, α 90.0, β 90.0, γ 90.0
Mn 4a 0.000 0.000 0.000
Te 8c 0.616 0.616 0.616
Mn has 6 Te at 2.90 Å; Te–Te contacts of 2.79 Å.

The relaxation of MnTe2 on the coarser k-mesh, printed by the script:
step   energy/eV  volume/Å³  force/(eV/Å)  pressure/GPa  cycles
   1  -270.61332    334.151        0.2598         0.544      25
   2  -270.59753    327.513        0.2096         1.433      14
   3  -270.63434    334.637        0.0115         0.088      14

VASP's OSZICAR for MnTe2, on the final 5×5×5 k-mesh:
       N       E                     dE             d eps       ncg     rms          rms(c)
DAV:   1     0.160073566315E+04    0.16007E+04   -0.49926E+04  3968   0.181E+03
DAV:   2    -0.956411175171E+01   -0.16103E+04   -0.15496E+04  5768   0.105E+03
DAV:   3    -0.274719660908E+03   -0.26516E+03   -0.24700E+03  6120   0.475E+02
DAV:   4    -0.306071897573E+03   -0.31352E+02   -0.28835E+02  5872   0.183E+02
DAV:   5    -0.311091547040E+03   -0.50196E+01   -0.45040E+01  6168   0.562E+01
DAV:   6    -0.312221578870E+03   -0.11300E+01   -0.10169E+01  6096   0.204E+01    0.443E+01
DAV:   7    -0.266835119406E+03    0.45386E+02   -0.13209E+02  5104   0.187E+02    0.229E+01
DAV:   8    -0.268431269330E+03   -0.15961E+01   -0.18242E+01  5512   0.793E+01    0.174E+01
DAV:   9    -0.269068753082E+03   -0.63748E+00   -0.17906E+00  5744   0.133E+01    0.145E+01
DAV:  10    -0.270497053070E+03   -0.14283E+01   -0.21306E+00  5544   0.204E+01    0.609E+00
DAV:  11    -0.270365986535E+03    0.13107E+00   -0.36765E-01  5288   0.620E+00    0.672E+00
DAV:  12    -0.270594652656E+03   -0.22867E+00   -0.20524E-01  5168   0.104E+01    0.290E+00
DAV:  13    -0.270634198552E+03   -0.39546E-01   -0.28535E-02  5920   0.266E+00    0.160E+00
DAV:  14    -0.270635847541E+03   -0.16490E-02   -0.18610E-02  5272   0.289E+00    0.339E-01
DAV:  15    -0.270635980734E+03   -0.13319E-03   -0.16981E-03  5608   0.454E-01    0.323E-01
DAV:  16    -0.270636369635E+03   -0.38890E-03   -0.16070E-03  5136   0.414E-01    0.177E-01
DAV:  17    -0.270636368868E+03    0.76735E-06   -0.39436E-04  5776   0.405E-01    0.101E-01
DAV:  18    -0.270636458199E+03   -0.89331E-04   -0.85281E-05  4312   0.112E-01    0.418E-02
DAV:  19    -0.270636482176E+03   -0.23978E-04   -0.60312E-06  2856   0.842E-02    0.358E-02
DAV:  20    -0.270636544679E+03   -0.62502E-04   -0.13893E-05  3344   0.102E-01    0.933E-03
DAV:  21    -0.270636589335E+03   -0.44656E-04   -0.46652E-05  3400   0.536E-02    0.994E-03
DAV:  22    -0.270636598303E+03   -0.89677E-05   -0.19807E-06  2344   0.353E-02    0.546E-03
DAV:  23    -0.270636600674E+03   -0.23718E-05   -0.11842E-06  2232   0.478E-02
   1 F= -.27063660E+03 E0= -.27062912E+03  d E =-.149527E-01  mag=    19.7693

Mn2Te3, as DFT relaxed it:
P-31c; a 6.970, b 6.970, c 12.438, α 90.0, β 90.0, γ 120.0
Mn 2c 0.333 0.667 0.250
Mn 2b 0.000 0.000 0.000
Mn 4f 0.333 0.667 0.994
Te 12i 0.330 0.998 0.375
Mn has 6 Te at 2.77–2.83 Å.

The relaxation of Mn2Te3 on the coarser k-mesh, printed by the script:
step   energy/eV  volume/Å³  force/(eV/Å)  pressure/GPa  cycles
   1  -440.48324    533.625        0.0568        -0.639      23
   2  -440.50055    523.005        0.0723         0.196      15
   3  -440.51767    522.935        0.0218         0.022      12
   4  -440.51961    523.349        0.0046         0.048      15

VASP's OSZICAR for Mn2Te3, on the final 6×6×3 k-mesh:
       N       E                     dE             d eps       ncg     rms          rms(c)
DAV:   1     0.363209830194E+04    0.36321E+04   -0.87351E+04 10960   0.192E+03
DAV:   2     0.300794802376E+03   -0.33313E+04   -0.31761E+04 15016   0.116E+03
DAV:   3    -0.380257617575E+03   -0.68105E+03   -0.63440E+03 17136   0.701E+02
DAV:   4    -0.496383911677E+03   -0.11613E+03   -0.10452E+03 17336   0.306E+02
DAV:   5    -0.513588619272E+03   -0.17205E+02   -0.14977E+02 15856   0.150E+02
DAV:   6    -0.519031378674E+03   -0.54428E+01   -0.49469E+01 17160   0.466E+01    0.500E+01
DAV:   7    -0.432545680874E+03    0.86486E+02   -0.18529E+02 13320   0.185E+02    0.271E+01
DAV:   8    -0.438703487524E+03   -0.61578E+01   -0.32817E+01 16168   0.423E+01    0.167E+01
DAV:   9    -0.439991510271E+03   -0.12880E+01   -0.27317E+00 15104   0.215E+01    0.113E+01
DAV:  10    -0.440402109893E+03   -0.41060E+00   -0.14044E+00 14064   0.128E+01    0.604E+00
DAV:  11    -0.440484798997E+03   -0.82689E-01   -0.35542E-01 15488   0.751E+00    0.362E+00
DAV:  12    -0.440536634911E+03   -0.51836E-01   -0.19734E-01 13696   0.606E+00    0.115E+00
DAV:  13    -0.440536820957E+03   -0.18605E-03   -0.19771E-02 14856   0.286E+00    0.709E-01
DAV:  14    -0.440536375328E+03    0.44563E-03   -0.59791E-03 14992   0.818E-01    0.481E-01
DAV:  15    -0.440534786107E+03    0.15892E-02   -0.46087E-03 13728   0.923E-01    0.271E-01
DAV:  16    -0.440534281164E+03    0.50494E-03   -0.10635E-03 15920   0.471E-01    0.118E-01
DAV:  17    -0.440534355054E+03   -0.73890E-04   -0.21278E-04 12560   0.197E-01    0.600E-02
DAV:  18    -0.440534382859E+03   -0.27804E-04   -0.24720E-05  9680   0.832E-02    0.270E-02
DAV:  19    -0.440534348125E+03    0.34734E-04   -0.77052E-06  7160   0.659E-02    0.900E-03
DAV:  20    -0.440534357818E+03   -0.96931E-05   -0.15550E-05  7400   0.397E-02    0.693E-03
DAV:  21    -0.440534353792E+03    0.40260E-05   -0.48980E-06  6064   0.348E-02
   1 F= -.44053435E+03 E0= -.44051555E+03  d E =-.376120E-01  mag=    32.0881

MnTe3, as DFT relaxed it:
P21/c; a 8.033, b 11.476, c 11.707, α 90.0, β 118.3, γ 90.0
Mn 4e 0.497 0.000 0.829
Mn 4e 0.495 0.282 0.999
Te 4e 0.272 0.912 0.927
Te 4e 0.231 0.319 0.258
Te 4e 0.230 0.176 0.068
Te 4e 0.279 0.614 0.098
Te 4e 0.199 0.447 0.901
Te 4e 0.285 0.614 0.760
Mn has 6 Te at 2.75–2.87 Å; Te–Te contacts of 2.77–2.83 Å.

The relaxation of MnTe3 on the coarser k-mesh, printed by the script:
step   energy/eV  volume/Å³  force/(eV/Å)  pressure/GPa  cycles
   1   -742.1113    965.434        0.3135         0.382      27
   2  -742.10955    948.257        0.3152         0.683      14
   3  -742.24308    962.813        0.0936         0.012      16
   4  -742.24749     961.97        0.1207        -0.007      13
   5  -742.26324    959.991        0.0377        -0.023      12
   6  -742.26395    961.967         0.033        -0.015      14
   7   -742.3059    961.967        0.0813        -0.165      26
   8  -742.30127    943.637        0.0912         0.208      14
   9  -742.32833    951.609        0.0413         0.019      15
  10  -742.32976    950.296        0.0159         0.052      12

VASP's OSZICAR for MnTe3, on the final 4×4×3 k-mesh:
       N       E                     dE             d eps       ncg     rms          rms(c)
DAV:   1     0.365387276133E+04    0.36539E+04   -0.11636E+05 16440   0.164E+03
DAV:   2    -0.348616534892E+01   -0.36574E+04   -0.34953E+04 25140   0.953E+02
DAV:   3    -0.740812106163E+03   -0.73733E+03   -0.68819E+03 27780   0.471E+02
DAV:   4    -0.829233581793E+03   -0.88421E+02   -0.82332E+02 26775   0.214E+02
DAV:   5    -0.841033070089E+03   -0.11799E+02   -0.10654E+02 28575   0.661E+01
DAV:   6    -0.842991818046E+03   -0.19587E+01   -0.17528E+01 27960   0.164E+01    0.710E+01
DAV:   7    -0.748005289368E+03    0.94987E+02   -0.29467E+02 23340   0.192E+02    0.528E+01
DAV:   8    -0.737195704985E+03    0.10810E+02   -0.82382E+01 24825   0.146E+02    0.293E+01
DAV:   9    -0.738586694310E+03   -0.13910E+01   -0.11008E+01 26295   0.224E+01    0.240E+01
DAV:  10    -0.740727915195E+03   -0.21412E+01   -0.28848E+00 25680   0.200E+01    0.171E+01
DAV:  11    -0.741999270075E+03   -0.12714E+01   -0.53595E+00 26235   0.292E+01    0.842E+00
DAV:  12    -0.741991026055E+03    0.82440E-02   -0.12475E+00 25905   0.809E+00    0.875E+00
DAV:  13    -0.742140806364E+03   -0.14978E+00   -0.83985E-02 25005   0.379E+00    0.722E+00
DAV:  14    -0.742327176606E+03   -0.18637E+00   -0.41036E-01 22845   0.981E+00    0.269E+00
DAV:  15    -0.742351706470E+03   -0.24530E-01   -0.18476E-01 24270   0.445E+00    0.113E+00
DAV:  16    -0.742356350377E+03   -0.46439E-02   -0.21484E-02 27090   0.173E+00    0.480E-01
DAV:  17    -0.742355973213E+03    0.37716E-03   -0.85752E-03 25335   0.128E+00    0.367E-01
DAV:  18    -0.742356357765E+03   -0.38455E-03   -0.18282E-03 25380   0.357E-01    0.236E-01
DAV:  19    -0.742356129991E+03    0.22777E-03   -0.74004E-04 23535   0.377E-01    0.783E-02
DAV:  20    -0.742356113948E+03    0.16043E-04   -0.12584E-04 17805   0.171E-01    0.344E-02
DAV:  21    -0.742356107687E+03    0.62604E-05   -0.18857E-05 10755   0.459E-02
   1 F= -.74235611E+03 E0= -.74232971E+03  d E =-.528036E-01  mag=    31.9181

MnTe5, as DFT relaxed it:
Cmmm; a 4.114, b 14.559, c 6.115, α 90.0, β 90.0, γ 90.0
Mn 2a 0.000 0.000 0.000
Te 4i 0.000 0.633 0.000
Te 4j 0.000 0.651 0.500
Te 2d 0.000 0.000 0.500
Mn has 6 Te at 2.83–3.06 Å; Te–Te contacts of 3.01–3.07 Å.

The relaxation of MnTe5 on the coarser k-mesh, printed by the script:
step   energy/eV  volume/Å³  force/(eV/Å)  pressure/GPa  cycles
   1  -143.28367    196.833        0.0973        -1.204      22
   2  -143.31496    192.915        0.0985        -0.847      13
   3  -143.37121    187.033        0.0554        -0.394      14
   4  -143.38694    181.755        0.0126         0.298      14
   5  -143.38822    183.523        0.0032         0.009      12
   6  -143.38823    183.284        0.0044        -0.007      15
   7   -143.3883    183.145        0.0009         0.023      14

VASP's OSZICAR for MnTe5, on the final 8×6×5 k-mesh:
       N       E                     dE             d eps       ncg     rms          rms(c)
DAV:   1     0.158261774784E+03    0.15826E+03   -0.21156E+04 19448   0.132E+03
DAV:   2    -0.134249686543E+03   -0.29251E+03   -0.27492E+03 19628   0.377E+02
DAV:   3    -0.157217318931E+03   -0.22968E+02   -0.21973E+02 20200   0.108E+02
DAV:   4    -0.157853745334E+03   -0.63643E+00   -0.62714E+00 18536   0.142E+01
DAV:   5    -0.157880634326E+03   -0.26889E-01   -0.26845E-01 18792   0.304E+00
DAV:   6    -0.157881922967E+03   -0.12886E-02   -0.12877E-02 19596   0.844E-01    0.296E+01
DAV:   7    -0.148410847512E+03    0.94711E+01   -0.40937E+01 18248   0.130E+02    0.353E+01
DAV:   8    -0.142059875195E+03    0.63510E+01   -0.39502E+01 19996   0.144E+02    0.156E+01
DAV:   9    -0.142188151156E+03   -0.12828E+00   -0.13419E+00 18748   0.158E+01    0.129E+01
DAV:  10    -0.143004906134E+03   -0.81675E+00   -0.63709E-01 18712   0.191E+01    0.726E+00
DAV:  11    -0.142974346178E+03    0.30560E-01   -0.86437E-01 19156   0.249E+01    0.536E+00
DAV:  12    -0.143179660402E+03   -0.20531E+00   -0.18485E-01 19672   0.549E+00    0.236E+00
DAV:  13    -0.143195774890E+03   -0.16114E-01   -0.76301E-03 20200   0.175E+00    0.191E+00
DAV:  14    -0.143203651205E+03   -0.78763E-02   -0.29584E-02 17248   0.560E+00    0.803E-01
DAV:  15    -0.143201958479E+03    0.16927E-02   -0.92508E-03 19536   0.214E+00    0.482E-01
DAV:  16    -0.143201909439E+03    0.49040E-04   -0.97466E-04 19000   0.980E-01    0.270E-01
DAV:  17    -0.143201199918E+03    0.70952E-03   -0.15474E-03 19440   0.142E+00    0.970E-02
DAV:  18    -0.143201086962E+03    0.11296E-03   -0.31071E-04 20208   0.302E-01    0.103E-01
DAV:  19    -0.143201020676E+03    0.66285E-04   -0.69122E-05 19232   0.177E-01    0.485E-02
DAV:  20    -0.143200991673E+03    0.29003E-04   -0.14318E-05 17808   0.793E-02    0.361E-02
DAV:  21    -0.143200992873E+03   -0.11995E-05   -0.79032E-06 15804   0.907E-02
   1 F= -.14320099E+03 E0= -.14319567E+03  d E =-.106554E-01  mag=     4.1885

TeAs, as DFT relaxed it:
P-3m1; a 4.021, b 4.021, c 22.843, α 90.0, β 90.0, γ 120.0
Te 2d 0.333 0.667 0.066
Te 2d 0.333 0.667 0.782
Te 2c 0.000 0.000 0.370
As 2c 0.000 0.000 0.137
As 2d 0.333 0.667 0.300
As 2d 0.333 0.667 0.527
As has 3 or 6 Te at 2.82–3.31 Å.

The relaxation of TeAs on the coarser k-mesh, printed by the script:
step   energy/eV  volume/Å³  force/(eV/Å)  pressure/GPa  cycles
   1  -236.87467    341.791          0.18        -1.135      11
   2   -236.9136    334.973        0.2367        -0.869      12
   3  -236.95213    328.582        0.1771        -0.458      16
   4  -236.96817    323.266        0.0864         0.078      12
   5  -236.97214    324.931        0.0308         0.091      16
   6  -236.97249    325.747        0.0143        -0.007      11
   7  -236.93225    325.747         0.151         0.014      15
   8  -236.93753    319.266         0.196         0.474      13
   9  -236.95375    319.426        0.0416         0.266      17
  10  -236.95466    321.937        0.0128        -0.245      20
  11  -236.95669    320.443        0.0036        -0.124      12
  12   -236.9568    319.336        0.0052         0.018      11
  13  -236.95691    319.867        0.0015        -0.027      15

VASP's OSZICAR for TeAs, on the final 10×10×2 k-mesh:
       N       E                     dE             d eps       ncg     rms          rms(c)
DAV:   1    -0.239449010197E+03   -0.23945E+03   -0.64987E+00  5312   0.146E+01    0.495E+00
DAV:   2    -0.259672132921E+03   -0.20223E+02   -0.33914E+01  6496   0.278E+01    0.157E+01
DAV:   3    -0.235466042040E+03    0.24206E+02   -0.50575E+01  5952   0.215E+01    0.599E+00
DAV:   4    -0.237059674006E+03   -0.15936E+01   -0.67734E+00  5192   0.589E+00    0.255E+00
DAV:   5    -0.236992509826E+03    0.67164E-01   -0.24000E-01  5536   0.178E+00    0.197E+00
DAV:   6    -0.236979998591E+03    0.12511E-01   -0.50765E-02  5600   0.587E-01    0.167E+00
DAV:   7    -0.236969976829E+03    0.10022E-01   -0.38022E-03  5392   0.252E-01    0.146E+00
DAV:   8    -0.236946416842E+03    0.23560E-01   -0.55267E-02  6240   0.102E+00    0.103E+00
DAV:   9    -0.236949720389E+03   -0.33035E-02   -0.28323E-02  4872   0.494E-01    0.111E+00
DAV:  10    -0.236949902084E+03   -0.18170E-03   -0.68268E-04  5632   0.114E-01    0.103E+00
DAV:  11    -0.236949743598E+03    0.15849E-03   -0.38982E-04  4864   0.825E-02    0.807E-01
DAV:  12    -0.236949570300E+03    0.17330E-03   -0.12307E-04  5448   0.734E-02    0.728E-01
DAV:  13    -0.236949475167E+03    0.95134E-04   -0.19602E-05  4760   0.346E-02    0.693E-01
DAV:  14    -0.236949304092E+03    0.17107E-03   -0.30916E-05  5288   0.571E-02    0.624E-01
DAV:  15    -0.236948939270E+03    0.36482E-03   -0.16817E-04  5696   0.833E-02    0.442E-01
DAV:  16    -0.236948782573E+03    0.15670E-03   -0.16348E-04  5816   0.744E-02    0.320E-01
DAV:  17    -0.236948732855E+03    0.49718E-04   -0.25143E-05  4680   0.223E-02    0.274E-01
DAV:  18    -0.236948725599E+03    0.72554E-05   -0.30690E-06  2888   0.720E-03    0.266E-01
DAV:  19    -0.236948608255E+03    0.11734E-03   -0.10149E-04  5112   0.451E-02    0.122E-01
DAV:  20    -0.236948576548E+03    0.31706E-04   -0.87951E-05  5616   0.415E-02    0.178E-02
DAV:  21    -0.236948577695E+03   -0.11467E-05   -0.13802E-05  4056   0.154E-02
   1 F= -.23694858E+03 E0= -.23694701E+03  d E =-.314083E-02

Te2As, as DFT relaxed it:
P21; a 7.958, b 11.287, c 8.626, α 90.0, β 105.5, γ 90.0
Te 2a 0.419 0.450 0.220
Te 2a 0.285 0.693 0.704
Te 2a 0.270 0.672 0.181
Te 2a 0.436 0.470 0.739
Te 2a 0.018 0.951 0.617
Te 2a 0.287 0.189 0.945
Te 2a 0.008 0.948 0.136
Te 2a 0.282 0.185 0.457
As 2a 0.350 0.963 0.960
As 2a 0.247 0.957 0.425
As 2a 0.064 0.180 0.653
As 2a 0.048 0.675 0.883
As has 3 Te at 2.59–2.77 Å; Te–Te contacts of 2.76–2.77 Å.

The relaxation of Te2As on the coarser k-mesh, printed by the script:
step   energy/eV  volume/Å³  force/(eV/Å)  pressure/GPa  cycles
   1  -516.90602    771.595        0.3693        -0.795       8
   2   -516.9201     756.25        0.3776        -0.542      10
   3   -517.0445    755.225        0.2668        -0.437       9
   4  -517.08038     748.01        0.1468         0.224      14
   5  -517.10823    749.949        0.0478         0.068      10
   6  -517.11015    749.357        0.0438         0.005      10
   7  -517.11225    749.997        0.0158         0.016      10
   8  -517.23488    749.997        0.2763          -0.1       9
   9  -517.22588    735.084        0.2829           0.2      10
  10  -517.32042    749.794        0.0877        -0.036      11
  11  -517.32399    747.629        0.0785        -0.071      10
  12  -517.33392    746.723        0.0149        -0.018      11

VASP's OSZICAR for Te2As, on the final 3×3×2 k-mesh:
       N       E                     dE             d eps       ncg     rms          rms(c)
DAV:   1    -0.517321009383E+03   -0.51732E+03   -0.63073E+00  2844   0.104E+01    0.329E+00
DAV:   2    -0.517332621996E+03   -0.11613E-01   -0.22912E-01  3128   0.206E+00    0.273E+00
DAV:   3    -0.517333606252E+03   -0.98426E-03   -0.53218E-02  3164   0.871E-01    0.725E-01
DAV:   4    -0.517334805833E+03   -0.11996E-02   -0.74182E-03  3512   0.366E-01    0.201E-01
DAV:   5    -0.517334393103E+03    0.41273E-03   -0.11539E-03  3494   0.167E-01    0.997E-02
DAV:   6    -0.517334375100E+03    0.18003E-04   -0.46100E-04  3166   0.718E-02    0.266E-02
DAV:   7    -0.517334377436E+03   -0.23350E-05   -0.48032E-05  2638   0.280E-02
   1 F= -.51733438E+03 E0= -.51733438E+03  d E =-.130902E-05

Te9As8, as DFT relaxed it:
R-3m; a 4.024, b 4.024, c 99.023, α 90.0, β 90.0, γ 120.0
Te 6c 0.333 0.667 0.197
Te 6c 0.000 0.000 0.232
Te 6c 0.000 0.000 0.298
Te 3a 0.000 0.000 0.000
Te 6c 0.667 0.333 0.267
As 6c 0.667 0.333 0.213
As 6c 0.000 0.000 0.173
As 6c 0.333 0.667 0.251
As 6c 0.333 0.667 0.315
As has 3 or 6 Te at 2.82–3.33 Å.

The relaxation of Te9As8 on the coarser k-mesh, printed by the script:
step   energy/eV  volume/Å³  force/(eV/Å)  pressure/GPa  cycles
   1  -341.25748    483.593        0.1628        -1.117      12
   2  -341.29228     473.96        0.2116        -0.666      14
   3  -341.31626    466.828        0.0791        -0.103      13
   4  -341.31702    465.057        0.0255         0.107      11
   5  -341.31774    465.896        0.0033         0.083      11
   6  -341.31412    470.995        0.0452         -0.27      16
   7  -341.31801    467.124        0.0044        -0.032      14
   8  -341.21154    467.124          0.15         0.062      38
   9  -341.20279    457.838        0.1762         0.815      13
  10  -341.22434    463.798         0.015         0.157      16
  11  -341.22377     464.82        0.0125         -0.14      14
  12  -341.22458    464.096        0.0052        -0.265      12
  13  -341.18649    450.967        0.0727         0.948      13
  14  -341.22478    461.446        0.0099         0.267      18
  15  -341.22514     462.84        0.0029        -0.006      17

VASP's OSZICAR for Te9As8, on the final 10×10×1 k-mesh:
       N       E                     dE             d eps       ncg     rms          rms(c)
DAV:   1    -0.341449194650E+03   -0.34145E+03   -0.46365E+00  7380   0.115E+01    0.253E+00
DAV:   2    -0.344838205192E+03   -0.33890E+01   -0.65690E+00  8834   0.114E+01    0.655E+00
DAV:   3    -0.341070151843E+03    0.37681E+01   -0.12995E+01  9300   0.845E+00    0.177E+00
DAV:   4    -0.341281648385E+03   -0.21150E+00   -0.46637E-01  8408   0.183E+00    0.179E+00
DAV:   5    -0.341278316967E+03    0.33314E-02   -0.39673E-02  8248   0.603E-01    0.149E+00
DAV:   6    -0.341270302689E+03    0.80143E-02   -0.17301E-02  8331   0.599E-01    0.585E-01
DAV:   7    -0.341262337595E+03    0.79651E-02   -0.16898E-02  8466   0.592E-01    0.489E-01
DAV:   8    -0.341262786682E+03   -0.44909E-03   -0.91326E-03  7748   0.295E-01    0.370E-01
DAV:   9    -0.341262947520E+03   -0.16084E-03   -0.11349E-03  6491   0.833E-02    0.430E-01
DAV:  10    -0.341262931167E+03    0.16353E-04   -0.42345E-05  7356   0.204E-02    0.435E-01
DAV:  11    -0.341262953655E+03   -0.22488E-04   -0.27602E-06  4152   0.881E-03    0.442E-01
DAV:  12    -0.341262833406E+03    0.12025E-03   -0.18433E-03  7860   0.217E-01    0.253E-01
DAV:  13    -0.341262739294E+03    0.94112E-04   -0.62794E-04  7376   0.106E-01    0.237E-01
DAV:  14    -0.341262719131E+03    0.20163E-04   -0.94675E-05  6788   0.240E-02    0.229E-01
DAV:  15    -0.341262711879E+03    0.72529E-05   -0.26886E-06  4103   0.733E-03    0.227E-01
DAV:  16    -0.341262685055E+03    0.26823E-04   -0.42579E-06  4636   0.134E-02    0.221E-01
DAV:  17    -0.341262637932E+03    0.47124E-04   -0.18779E-04  8527   0.791E-02    0.214E-01
DAV:  18    -0.341262619983E+03    0.17949E-04   -0.98615E-05  5958   0.221E-02    0.182E-01
DAV:  19    -0.341262598838E+03    0.21145E-04   -0.12084E-05  6156   0.121E-02    0.161E-01
DAV:  20    -0.341262578462E+03    0.20376E-04   -0.18461E-04  6357   0.442E-02    0.171E-01
DAV:  21    -0.341262560408E+03    0.18054E-04   -0.47742E-05  6154   0.277E-02    0.152E-01
DAV:  22    -0.341262549861E+03    0.10547E-04   -0.13284E-05  5932   0.172E-02    0.145E-01
DAV:  23    -0.341262538090E+03    0.11771E-04   -0.12550E-05  5554   0.115E-02    0.116E-01
DAV:  24    -0.341262532710E+03    0.53799E-05   -0.24672E-05  6829   0.187E-02    0.812E-02
DAV:  25    -0.341262531390E+03    0.13195E-05   -0.50472E-06  3889   0.871E-03
   1 F= -.34126253E+03 E0= -.34126110E+03  d E =-.286497E-02

As, as DFT relaxed it:
R-3m; a 3.765, b 3.765, c 10.654, α 90.0, β 90.0, γ 120.0
As 6c 0.667 0.333 0.107
As has 3 neighbours at 2.52 Å.

The relaxation of As on the coarser k-mesh, printed by the script:
step  energy/eV  volume/Å³  force/(eV/Å)  pressure/GPa  cycles
   1  -28.56743     53.835         0.052        -0.866       7
   2  -28.57091     52.757        0.0547        -0.696      10
   3  -28.58161     50.189        0.0184        -0.223      10
   4  -28.59091      47.61         0.087         0.867      10
   5   -28.5982      45.72        0.1138         1.382       9
   6  -28.60443     43.448        0.2173         2.552       9
   7  -28.60321     41.484        0.2515         3.459      10
   8  -28.62033     43.375        0.0871         1.127      10
   9  -28.62284     43.592        0.0135         0.101      10

VASP's OSZICAR for As, on the final 12×11×9 k-mesh:
       N       E                     dE             d eps       ncg     rms          rms(c)
DAV:   1    -0.286180986861E+02   -0.28618E+02   -0.84288E-01 38432   0.865E+00    0.654E-01
DAV:   2    -0.286157243301E+02    0.23744E-02   -0.13935E-02 43520   0.154E+00    0.367E-01
DAV:   3    -0.286148941070E+02    0.83022E-03   -0.35012E-03 51388   0.875E-01    0.461E-02
DAV:   4    -0.286148604244E+02    0.33683E-04   -0.27588E-04 43832   0.227E-01    0.287E-02
DAV:   5    -0.286148395943E+02    0.20830E-04   -0.45691E-05 48408   0.132E-01    0.481E-03
DAV:   6    -0.286148386883E+02    0.90595E-06   -0.31077E-06 38240   0.209E-02    0.198E-03
DAV:   7    -0.286148377609E+02    0.92741E-06   -0.15818E-07 23640   0.617E-03    0.304E-04
DAV:   8    -0.286148378289E+02   -0.68020E-07   -0.44594E-08 20396   0.239E-03
   1 F= -.28614838E+02 E0= -.28614493E+02  d E =-.690301E-03

Further known sources of error: the choice of spin order or orbital filling.
